# Inelastic neutron scattering: Na4MnSiPt2Pb4CSeF36, polymorph S362

The nominal charges in Na4MnSiPt2Pb4CSeF36 are Na +1, Mn +4, Si +4, Pt +4, Pb +2, C +4, Se +4 and F -1.

Inelastic neutron scattering of polymorph S362: peaks of a powder's coherent one-phonon spectrum at 20 K, from the learned potential's phonons, averaged over Q from 2 to 10 1/Å
A peak is a bin, 1.30 meV wide, that stands over three combined standard errors above the dip between it and any higher one. The search starts after the first bin that lies wholly above 0.1 THz, and at most the ten highest are listed. The spectrum is highest at 2.0 meV, with S = 0.5080 ±0.0087, but that bin doesn't pass this test, so the table omits it.
| Energy (meV) | THz | S (fm² per meV and atom) | Standard error of S over ten batches of directions |
| --- | --- | --- | --- |
| 9.8 | 2.36 | 0.1835 | ±0.0017 |
| 21.5 | 5.20 | 0.0502 | ±0.0007 |
| 29.3 | 7.09 | 0.0698 | ±0.0007 |
| 33.2 | 8.04 | 0.0534 | ±0.0005 |
| 35.8 | 8.67 | 0.0447 | ±0.0005 |
| 41.1 | 9.93 | 0.0322 | ±0.0004 |
| 50.2 | 12.13 | 0.0231 | ±0.0004 |
| 71.0 | 17.18 | 0.0225 | ±0.0003 |
| 73.6 | 17.81 | 0.0183 | ±0.0002 |
| 78.9 | 19.07 | 0.0216 | ±0.0003 |

Limits and warnings
The bars cover the sampling alone. Incoherent scattering, absorption, scattering by several phonons and the modes' widths are left out, as is which Q and E an instrument can reach.
For these phonons DFT's structure of S362 was relaxed afresh in the learned potential, which changed it by 2.9% in volume and up to 0.42 Å in an atom's place. The phonons are those of the result, which can differ from the search's structure too.
With the force constants interpolated between the supercell's own wave vectors, S362 has imaginary modes down to 0.24i THz, which are left out of any sum that meets them. At q = (−1/17, −4/17, −1/17) in the conventional cell's reciprocal axes, interpolation gives 0.24i THz, and a supercell that holds that wave vector gives 0.26 THz. So that mode is an artefact of the interpolation.
In S362 75% of the rms force at 300 K isn't harmonic, so its values at that temperature and above are rough.
For F in S362 41% of the rms force isn't harmonic at 100 K, so that element's motion is rough from there.
No separate long-range electric term is added to the phonons, so the splitting of longitudinal from transverse optical modes is missing at Γ and rough near it.
The potential has no spins, and magnetic scattering is left out.

Wall time and hardware
The phonons, the pair distributions and the neutron spectra together, in the learned potential, for S362 (50 atoms in the cell): 88 s on one H100 and 20 CPU cores, both shared with up to five other calculations.
